# Phonons of S1 in DFT: Ta3Al5Te12N2

Calculated with VASP (r²SCAN+rVV10) and phonopy.

## The displacements

| Run | Atom | Displacement (Å) | Energy above the undisplaced cell (meV) | Restoring force over displacement (eV/Å²) | Electronic steps |
| --- | --- | --- | --- | --- | --- |
| 1 | N 1 | 0.0200 0.0000 −0.0000 | 1.50 | 15.893 | 15 |
| 2 | N 1 | −0.0015 0.0199 0.0000 | −0.06 | 8.044 | 15 |
| 3 | N 1 | −0.0013 −0.0026 0.0198 | 4.92 | 22.602 | 15 |
| 4 | N 2 | 0.0200 0.0000 −0.0000 | 0.51 | 3.270 | 15 |
| 5 | N 2 | −0.0015 0.0199 0.0000 | 6.25 | 33.839 | 15 |
| 6 | N 2 | −0.0013 −0.0026 0.0198 | 5.68 | 28.968 | 15 |
| 7 | N 3 | 0.0200 0.0000 −0.0000 | 5.11 | 15.885 | 15 |
| 8 | N 3 | −0.0015 0.0199 0.0000 | 0.08 | 8.924 | 15 |
| 9 | N 3 | −0.0013 −0.0026 0.0198 | 4.65 | 23.855 | 15 |
| 10 | N 4 | 0.0200 0.0000 −0.0000 | 0.74 | 3.347 | 15 |
| 11 | N 4 | −0.0015 0.0199 0.0000 | 5.10 | 26.787 | 15 |
| 12 | N 4 | −0.0013 −0.0026 0.0198 | 6.90 | 35.618 | 15 |
| 13 | Al 5 | 0.0200 0.0000 −0.0000 | 1.60 | 8.926 | 15 |
| 14 | Al 5 | −0.0015 0.0199 0.0000 | 2.22 | 10.413 | 15 |
| 15 | Al 5 | −0.0013 −0.0026 0.0198 | 1.64 | 8.649 | 15 |
| 16 | Al 6 | 0.0200 0.0000 −0.0000 | 2.02 | 9.777 | 15 |
| 17 | Al 6 | −0.0015 0.0199 0.0000 | 1.75 | 9.778 | 15 |
| 18 | Al 6 | −0.0013 −0.0026 0.0198 | 1.74 | 8.469 | 15 |
| 19 | Al 7 | 0.0200 0.0000 −0.0000 | 2.01 | 8.928 | 15 |
| 20 | Al 7 | −0.0015 0.0199 0.0000 | 3.82 | 18.704 | 15 |
| 21 | Al 7 | −0.0013 −0.0026 0.0198 | 1.89 | 9.162 | 15 |
| 22 | Al 8 | 0.0200 0.0000 −0.0000 | 1.49 | 8.184 | 15 |
| 23 | Al 8 | −0.0015 0.0199 0.0000 | 4.42 | 22.200 | 15 |
| 24 | Al 8 | −0.0013 −0.0026 0.0198 | 2.09 | 9.669 | 15 |
| 25 | Al 9 | 0.0200 0.0000 −0.0000 | 1.87 | 8.383 | 15 |
| 26 | Al 9 | −0.0015 0.0199 0.0000 | 2.00 | 9.104 | 15 |
| 27 | Al 9 | −0.0013 −0.0026 0.0198 | 4.53 | 22.558 | 15 |
| 28 | Al 10 | 0.0200 0.0000 −0.0000 | 1.96 | 8.666 | 15 |
| 29 | Al 10 | −0.0015 0.0199 0.0000 | 0.91 | 8.675 | 15 |
| 30 | Al 10 | −0.0013 −0.0026 0.0198 | 1.65 | 10.312 | 15 |
| 31 | Al 11 | 0.0200 0.0000 −0.0000 | 1.60 | 8.211 | 15 |
| 32 | Al 11 | −0.0015 0.0199 0.0000 | 1.35 | 8.508 | 15 |
| 33 | Al 11 | −0.0013 −0.0026 0.0198 | 1.46 | 7.535 | 13 |
| 34 | Al 12 | 0.0200 0.0000 −0.0000 | 1.48 | 8.007 | 15 |
| 35 | Al 12 | −0.0015 0.0199 0.0000 | 3.00 | 13.529 | 15 |
| 36 | Al 12 | −0.0013 −0.0026 0.0198 | 2.94 | 13.930 | 15 |
| 37 | Al 13 | 0.0200 0.0000 −0.0000 | 1.60 | 6.881 | 15 |
| 38 | Al 13 | −0.0015 0.0199 0.0000 | 4.17 | 20.339 | 15 |
| 39 | Al 13 | −0.0013 −0.0026 0.0198 | 2.62 | 13.190 | 15 |
| 40 | Al 14 | 0.0200 0.0000 −0.0000 | 1.12 | 6.353 | 15 |
| 41 | Al 14 | −0.0015 0.0199 0.0000 | 2.34 | 10.667 | 15 |
| 42 | Al 14 | −0.0013 −0.0026 0.0198 | 4.49 | 22.203 | 15 |
| 43 | Te 15 | 0.0200 0.0000 −0.0000 | 1.76 | 9.655 | 15 |
| 44 | Te 15 | −0.0015 0.0199 0.0000 | 0.68 | 4.443 | 15 |
| 45 | Te 15 | −0.0013 −0.0026 0.0198 | 0.31 | 3.473 | 15 |
| 46 | Te 16 | 0.0200 0.0000 −0.0000 | 2.38 | 10.371 | 15 |
| 47 | Te 16 | −0.0015 0.0199 0.0000 | 1.06 | 5.658 | 15 |
| 48 | Te 16 | −0.0013 −0.0026 0.0198 | 1.17 | 4.795 | 15 |
| 49 | Te 17 | 0.0200 0.0000 −0.0000 | −0.17 | 2.440 | 15 |
| 50 | Te 17 | −0.0015 0.0199 0.0000 | 1.42 | 6.057 | 15 |
| 51 | Te 17 | −0.0013 −0.0026 0.0198 | 1.18 | 5.438 | 15 |
| 52 | Te 18 | 0.0200 0.0000 −0.0000 | 2.08 | 9.314 | 15 |
| 53 | Te 18 | −0.0015 0.0199 0.0000 | 2.02 | 6.833 | 15 |
| 54 | Te 18 | −0.0013 −0.0026 0.0198 | 1.23 | 4.373 | 15 |
| 55 | Te 19 | 0.0200 0.0000 −0.0000 | 1.31 | 6.314 | 15 |
| 56 | Te 19 | −0.0015 0.0199 0.0000 | 1.24 | 8.671 | 15 |
| 57 | Te 19 | −0.0013 −0.0026 0.0198 | 1.64 | 9.251 | 15 |
| 58 | Te 20 | 0.0200 0.0000 −0.0000 | 0.36 | 6.413 | 15 |
| 59 | Te 20 | −0.0015 0.0199 0.0000 | −1.62 | 7.610 | 15 |
| 60 | Te 20 | −0.0013 −0.0026 0.0198 | 3.09 | 6.929 | 15 |
| 61 | Te 21 | 0.0200 0.0000 −0.0000 | 1.82 | 7.108 | 15 |
| 62 | Te 21 | −0.0015 0.0199 0.0000 | 1.50 | 8.625 | 15 |
| 63 | Te 21 | −0.0013 −0.0026 0.0198 | 1.19 | 6.566 | 15 |
| 64 | Te 22 | 0.0200 0.0000 −0.0000 | 1.27 | 7.236 | 15 |
| 65 | Te 22 | −0.0015 0.0199 0.0000 | 0.52 | 3.691 | 15 |
| 66 | Te 22 | −0.0013 −0.0026 0.0198 | 1.68 | 8.724 | 15 |
| 67 | Te 23 | 0.0200 0.0000 −0.0000 | 1.55 | 7.062 | 15 |
| 68 | Te 23 | −0.0015 0.0199 0.0000 | 2.18 | 9.072 | 15 |
| 69 | Te 23 | −0.0013 −0.0026 0.0198 | 1.84 | 5.982 | 15 |
| 70 | Te 24 | 0.0200 0.0000 −0.0000 | 1.46 | 6.863 | 15 |
| 71 | Te 24 | −0.0015 0.0199 0.0000 | 1.74 | 9.052 | 15 |
| 72 | Te 24 | −0.0013 −0.0026 0.0198 | 1.94 | 10.669 | 15 |
| 73 | Te 25 | 0.0200 0.0000 −0.0000 | 1.74 | 7.953 | 15 |
| 74 | Te 25 | −0.0015 0.0199 0.0000 | 1.64 | 8.730 | 15 |
| 75 | Te 25 | −0.0013 −0.0026 0.0198 | 0.79 | 3.517 | 15 |
| 76 | Te 26 | 0.0200 0.0000 −0.0000 | 1.23 | 7.232 | 15 |
| 77 | Te 26 | −0.0015 0.0199 0.0000 | 1.44 | 6.858 | 15 |
| 78 | Te 26 | −0.0013 −0.0026 0.0198 | 1.06 | 8.301 | 15 |
| 79 | Te 27 | 0.0200 0.0000 −0.0000 | 1.68 | 9.544 | 15 |
| 80 | Te 27 | −0.0015 0.0199 0.0000 | 1.25 | 5.281 | 15 |
| 81 | Te 27 | −0.0013 −0.0026 0.0198 | 1.14 | 5.917 | 15 |
| 82 | Te 28 | 0.0200 0.0000 −0.0000 | 1.60 | 10.477 | 13 |
| 83 | Te 28 | −0.0015 0.0199 0.0000 | 1.35 | 5.787 | 15 |
| 84 | Te 28 | −0.0013 −0.0026 0.0198 | 1.28 | 5.390 | 15 |
| 85 | Te 29 | 0.0200 0.0000 −0.0000 | 0.15 | 1.685 | 15 |
| 86 | Te 29 | −0.0015 0.0199 0.0000 | 2.12 | 10.668 | 15 |
| 87 | Te 29 | −0.0013 −0.0026 0.0198 | 0.49 | 4.640 | 15 |
| 88 | Te 30 | 0.0200 0.0000 −0.0000 | 2.34 | 10.267 | 15 |
| 89 | Te 30 | −0.0015 0.0199 0.0000 | 1.39 | 7.402 | 15 |
| 90 | Te 30 | −0.0013 −0.0026 0.0198 | 0.56 | 2.425 | 15 |
| 91 | Te 31 | 0.0200 0.0000 −0.0000 | 1.27 | 6.436 | 15 |
| 92 | Te 31 | −0.0015 0.0199 0.0000 | 2.44 | 10.769 | 15 |
| 93 | Te 31 | −0.0013 −0.0026 0.0198 | 1.82 | 8.624 | 15 |
| 94 | Te 32 | 0.0200 0.0000 −0.0000 | 1.44 | 7.080 | 13 |
| 95 | Te 32 | −0.0015 0.0199 0.0000 | 2.89 | 14.281 | 15 |
| 96 | Te 32 | −0.0013 −0.0026 0.0198 | 2.05 | 6.985 | 15 |
| 97 | Te 33 | 0.0200 0.0000 −0.0000 | 1.50 | 8.485 | 15 |
| 98 | Te 33 | −0.0015 0.0199 0.0000 | 1.82 | 5.978 | 15 |
| 99 | Te 33 | −0.0013 −0.0026 0.0198 | 1.39 | 6.144 | 15 |
| 100 | Te 34 | 0.0200 0.0000 −0.0000 | 1.96 | 8.052 | 15 |
| 101 | Te 34 | −0.0015 0.0199 0.0000 | 0.43 | 1.657 | 15 |
| 102 | Te 34 | −0.0013 −0.0026 0.0198 | 1.29 | 7.431 | 15 |
| 103 | Te 35 | 0.0200 0.0000 −0.0000 | 0.99 | 5.454 | 15 |
| 104 | Te 35 | −0.0015 0.0199 0.0000 | 2.56 | 11.010 | 16 |
| 105 | Te 35 | −0.0013 −0.0026 0.0198 | 1.91 | 6.361 | 15 |
| 106 | Te 36 | 0.0200 0.0000 −0.0000 | 1.31 | 5.166 | 15 |
| 107 | Te 36 | −0.0015 0.0199 0.0000 | 0.42 | 6.356 | 15 |
| 108 | Te 36 | −0.0013 −0.0026 0.0198 | 1.36 | 8.535 | 15 |
| 109 | Te 37 | 0.0200 0.0000 −0.0000 | 1.37 | 7.312 | 15 |
| 110 | Te 37 | −0.0015 0.0199 0.0000 | 1.31 | 7.548 | 15 |
| 111 | Te 37 | −0.0013 −0.0026 0.0198 | 0.27 | 1.444 | 15 |
| 112 | Te 38 | 0.0200 0.0000 −0.0000 | 1.78 | 8.312 | 15 |
| 113 | Te 38 | −0.0015 0.0199 0.0000 | 1.65 | 5.917 | 15 |
| 114 | Te 38 | −0.0013 −0.0026 0.0198 | 1.38 | 6.379 | 15 |
| 115 | Ta 39 | 0.0200 0.0000 −0.0000 | 2.41 | 11.306 | 15 |
| 116 | Ta 39 | −0.0015 0.0199 0.0000 | 4.18 | 12.685 | 15 |
| 117 | Ta 39 | −0.0013 −0.0026 0.0198 | 2.91 | 16.569 | 15 |
| 118 | Ta 40 | 0.0200 0.0000 −0.0000 | 3.02 | 13.519 | 15 |
| 119 | Ta 40 | −0.0015 0.0199 0.0000 | 3.76 | 15.397 | 15 |
| 120 | Ta 40 | −0.0013 −0.0026 0.0198 | 4.68 | 17.838 | 15 |
| 121 | Ta 41 | 0.0200 0.0000 −0.0000 | 4.12 | 13.372 | 15 |
| 122 | Ta 41 | −0.0015 0.0199 0.0000 | 4.74 | 14.357 | 15 |
| 123 | Ta 41 | −0.0013 −0.0026 0.0198 | 2.12 | 19.857 | 15 |
| 124 | Ta 42 | 0.0200 0.0000 −0.0000 | 3.72 | 16.851 | 15 |
| 125 | Ta 42 | −0.0015 0.0199 0.0000 | 3.10 | 17.267 | 15 |
| 126 | Ta 42 | −0.0013 −0.0026 0.0198 | 3.20 | 18.360 | 13 |
| 127 | Ta 43 | 0.0200 0.0000 −0.0000 | 2.62 | 14.047 | 15 |
| 128 | Ta 43 | −0.0015 0.0199 0.0000 | 3.60 | 15.204 | 15 |
| 129 | Ta 43 | −0.0013 −0.0026 0.0198 | 5.23 | 20.040 | 15 |
| 130 | Ta 44 | 0.0200 0.0000 −0.0000 | 1.29 | 13.977 | 15 |
| 131 | Ta 44 | −0.0015 0.0199 0.0000 | 5.20 | 14.929 | 15 |
| 132 | Ta 44 | −0.0013 −0.0026 0.0198 | 2.22 | 21.158 | 15 |
| 133 | N 1 | −0.0200 −0.0000 0.0000 | 4.86 | 15.902 | 15 |
| 134 | N 1 | 0.0015 −0.0199 −0.0000 | 3.27 | 8.045 | 15 |
| 135 | N 1 | 0.0013 0.0026 −0.0198 | 4.15 | 22.844 | 15 |
| 136 | N 2 | −0.0200 −0.0000 0.0000 | 0.81 | 3.295 | 15 |
| 137 | N 2 | 0.0015 −0.0199 −0.0000 | 7.22 | 33.563 | 15 |
| 138 | N 2 | 0.0013 0.0026 −0.0198 | 5.48 | 26.916 | 15 |
| 139 | N 3 | −0.0200 −0.0000 0.0000 | 1.22 | 15.740 | 15 |
| 140 | N 3 | 0.0015 −0.0199 −0.0000 | 3.48 | 8.854 | 15 |
| 141 | N 3 | 0.0013 0.0026 −0.0198 | 4.90 | 23.944 | 15 |
| 142 | N 4 | −0.0200 −0.0000 0.0000 | 0.60 | 3.329 | 15 |
| 143 | N 4 | 0.0015 −0.0199 −0.0000 | 5.25 | 25.043 | 15 |
| 144 | N 4 | 0.0013 0.0026 −0.0198 | 7.07 | 34.323 | 15 |
| 145 | Al 5 | −0.0200 −0.0000 0.0000 | 1.98 | 8.949 | 15 |
| 146 | Al 5 | 0.0015 −0.0199 −0.0000 | 1.95 | 10.458 | 15 |
| 147 | Al 5 | 0.0013 0.0026 −0.0198 | 1.73 | 8.233 | 15 |
| 148 | Al 6 | −0.0200 −0.0000 0.0000 | 1.89 | 9.788 | 15 |
| 149 | Al 6 | 0.0015 −0.0199 −0.0000 | 2.25 | 10.202 | 15 |
| 150 | Al 6 | 0.0013 0.0026 −0.0198 | 1.75 | 9.001 | 15 |
| 151 | Al 7 | −0.0200 −0.0000 0.0000 | 1.57 | 8.977 | 15 |
| 152 | Al 7 | 0.0015 −0.0199 −0.0000 | 3.40 | 17.432 | 15 |
| 153 | Al 7 | 0.0013 0.0026 −0.0198 | 1.74 | 8.987 | 15 |
| 154 | Al 8 | −0.0200 −0.0000 0.0000 | 1.76 | 8.068 | 15 |
| 155 | Al 8 | 0.0015 −0.0199 −0.0000 | 4.77 | 23.792 | 15 |
| 156 | Al 8 | 0.0013 0.0026 −0.0198 | 1.84 | 10.040 | 15 |
| 157 | Al 9 | −0.0200 −0.0000 0.0000 | 1.50 | 8.492 | 15 |
| 158 | Al 9 | 0.0015 −0.0199 −0.0000 | 1.74 | 9.634 | 15 |
| 159 | Al 9 | 0.0013 0.0026 −0.0198 | 4.87 | 24.529 | 15 |
| 160 | Al 10 | −0.0200 −0.0000 0.0000 | 1.50 | 8.645 | 15 |
| 161 | Al 10 | 0.0015 −0.0199 −0.0000 | 2.55 | 8.644 | 15 |
| 162 | Al 10 | 0.0013 0.0026 −0.0198 | 2.38 | 9.842 | 15 |
| 163 | Al 11 | −0.0200 −0.0000 0.0000 | 1.68 | 8.203 | 15 |
| 164 | Al 11 | 0.0015 −0.0199 −0.0000 | 2.11 | 8.794 | 15 |
| 165 | Al 11 | 0.0013 0.0026 −0.0198 | 1.65 | 8.021 | 15 |
| 166 | Al 12 | −0.0200 −0.0000 0.0000 | 1.71 | 7.967 | 15 |
| 167 | Al 12 | 0.0015 −0.0199 −0.0000 | 2.38 | 13.370 | 15 |
| 168 | Al 12 | 0.0013 0.0026 −0.0198 | 2.49 | 13.235 | 15 |
| 169 | Al 13 | −0.0200 −0.0000 0.0000 | 1.16 | 6.907 | 15 |
| 170 | Al 13 | 0.0015 −0.0199 −0.0000 | 4.22 | 21.676 | 15 |
| 171 | Al 13 | 0.0013 0.0026 −0.0198 | 2.72 | 13.533 | 15 |
| 172 | Al 14 | −0.0200 −0.0000 0.0000 | 1.41 | 6.305 | 15 |
| 173 | Al 14 | 0.0015 −0.0199 −0.0000 | 2.02 | 11.133 | 15 |
| 174 | Al 14 | 0.0013 0.0026 −0.0198 | 4.77 | 24.148 | 15 |
| 175 | Te 15 | −0.0200 −0.0000 0.0000 | 2.10 | 9.645 | 15 |
| 176 | Te 15 | 0.0015 −0.0199 −0.0000 | 1.08 | 4.381 | 15 |
| 177 | Te 15 | 0.0013 0.0026 −0.0198 | 1.11 | 3.611 | 15 |
| 178 | Te 16 | −0.0200 −0.0000 0.0000 | 1.78 | 10.434 | 15 |
| 179 | Te 16 | 0.0015 −0.0199 −0.0000 | 1.22 | 5.701 | 15 |
| 180 | Te 16 | 0.0013 0.0026 −0.0198 | 0.71 | 4.599 | 15 |
| 181 | Te 17 | −0.0200 −0.0000 0.0000 | 1.14 | 2.460 | 15 |
| 182 | Te 17 | 0.0015 −0.0199 −0.0000 | 0.93 | 5.691 | 15 |
| 183 | Te 17 | 0.0013 0.0026 −0.0198 | 1.02 | 5.589 | 15 |
| 184 | Te 18 | −0.0200 −0.0000 0.0000 | 1.64 | 9.301 | 15 |
| 185 | Te 18 | 0.0015 −0.0199 −0.0000 | 0.72 | 6.915 | 15 |
| 186 | Te 18 | 0.0013 0.0026 −0.0198 | 0.51 | 4.321 | 15 |
| 187 | Te 19 | −0.0200 −0.0000 0.0000 | 1.22 | 6.323 | 15 |
| 188 | Te 19 | 0.0015 −0.0199 −0.0000 | 2.28 | 8.978 | 15 |
| 189 | Te 19 | 0.0013 0.0026 −0.0198 | 2.13 | 9.611 | 15 |
| 190 | Te 20 | −0.0200 −0.0000 0.0000 | 2.19 | 6.349 | 15 |
| 191 | Te 20 | 0.0015 −0.0199 −0.0000 | 4.62 | 7.388 | 15 |
| 192 | Te 20 | 0.0013 0.0026 −0.0198 | −0.35 | 6.764 | 15 |
| 193 | Te 21 | −0.0200 −0.0000 0.0000 | 1.03 | 7.155 | 15 |
| 194 | Te 21 | 0.0015 −0.0199 −0.0000 | 1.87 | 8.212 | 15 |
| 195 | Te 21 | 0.0013 0.0026 −0.0198 | 1.45 | 6.654 | 15 |
| 196 | Te 22 | −0.0200 −0.0000 0.0000 | 1.72 | 7.779 | 15 |
| 197 | Te 22 | 0.0015 −0.0199 −0.0000 | 0.99 | 3.875 | 15 |
| 198 | Te 22 | 0.0013 0.0026 −0.0198 | 1.72 | 8.282 | 15 |
| 199 | Te 23 | −0.0200 −0.0000 0.0000 | 1.28 | 7.074 | 15 |
| 200 | Te 23 | 0.0015 −0.0199 −0.0000 | 1.45 | 9.121 | 15 |
| 201 | Te 23 | 0.0013 0.0026 −0.0198 | 0.51 | 5.814 | 15 |
| 202 | Te 24 | −0.0200 −0.0000 0.0000 | 1.29 | 6.875 | 15 |
| 203 | Te 24 | 0.0015 −0.0199 −0.0000 | 1.81 | 8.702 | 15 |
| 204 | Te 24 | 0.0013 0.0026 −0.0198 | 2.42 | 11.149 | 15 |
| 205 | Te 25 | −0.0200 −0.0000 0.0000 | 1.33 | 7.407 | 15 |
| 206 | Te 25 | 0.0015 −0.0199 −0.0000 | 1.76 | 8.251 | 15 |
| 207 | Te 25 | 0.0013 0.0026 −0.0198 | 0.65 | 3.716 | 13 |
| 208 | Te 26 | −0.0200 −0.0000 0.0000 | 1.66 | 7.208 | 15 |
| 209 | Te 26 | 0.0015 −0.0199 −0.0000 | 1.34 | 7.048 | 15 |
| 210 | Te 26 | 0.0013 0.0026 −0.0198 | 2.16 | 7.817 | 15 |
| 211 | Te 27 | −0.0200 −0.0000 0.0000 | 2.14 | 9.580 | 15 |
| 212 | Te 27 | 0.0015 −0.0199 −0.0000 | 0.85 | 5.221 | 15 |
| 213 | Te 27 | 0.0013 0.0026 −0.0198 | 1.25 | 6.030 | 15 |
| 214 | Te 28 | −0.0200 −0.0000 0.0000 | 2.57 | 10.405 | 15 |
| 215 | Te 28 | 0.0015 −0.0199 −0.0000 | 0.97 | 5.810 | 15 |
| 216 | Te 28 | 0.0013 0.0026 −0.0198 | 0.83 | 5.169 | 15 |
| 217 | Te 29 | −0.0200 −0.0000 0.0000 | 0.52 | 1.659 | 15 |
| 218 | Te 29 | 0.0015 −0.0199 −0.0000 | 1.99 | 9.951 | 15 |
| 219 | Te 29 | 0.0013 0.0026 −0.0198 | 1.34 | 4.536 | 15 |
| 220 | Te 30 | −0.0200 −0.0000 0.0000 | 1.77 | 10.281 | 15 |
| 221 | Te 30 | 0.0015 −0.0199 −0.0000 | 1.61 | 7.597 | 15 |
| 222 | Te 30 | 0.0013 0.0026 −0.0198 | 0.42 | 2.495 | 15 |
| 223 | Te 31 | −0.0200 −0.0000 0.0000 | 1.31 | 6.431 | 15 |
| 224 | Te 31 | 0.0015 −0.0199 −0.0000 | 1.97 | 11.292 | 15 |
| 225 | Te 31 | 0.0013 0.0026 −0.0198 | 1.72 | 9.126 | 15 |
| 226 | Te 32 | −0.0200 −0.0000 0.0000 | 1.39 | 7.102 | 15 |
| 227 | Te 32 | 0.0015 −0.0199 −0.0000 | 2.71 | 13.697 | 15 |
| 228 | Te 32 | 0.0013 0.0026 −0.0198 | 0.70 | 6.740 | 15 |
| 229 | Te 33 | −0.0200 −0.0000 0.0000 | 1.88 | 8.402 | 15 |
| 230 | Te 33 | 0.0015 −0.0199 −0.0000 | 0.50 | 5.634 | 15 |
| 231 | Te 33 | 0.0013 0.0026 −0.0198 | 1.07 | 6.188 | 15 |
| 232 | Te 34 | −0.0200 −0.0000 0.0000 | 1.14 | 7.494 | 15 |
| 233 | Te 34 | 0.0015 −0.0199 −0.0000 | 0.23 | 1.637 | 15 |
| 234 | Te 34 | 0.0013 0.0026 −0.0198 | 1.59 | 6.975 | 15 |
| 235 | Te 35 | −0.0200 −0.0000 0.0000 | 1.20 | 5.445 | 15 |
| 236 | Te 35 | 0.0015 −0.0199 −0.0000 | 1.90 | 11.297 | 15 |
| 237 | Te 35 | 0.0013 0.0026 −0.0198 | 0.63 | 6.335 | 15 |
| 238 | Te 36 | −0.0200 −0.0000 0.0000 | 0.77 | 5.202 | 15 |
| 239 | Te 36 | 0.0015 −0.0199 −0.0000 | 2.12 | 6.348 | 15 |
| 240 | Te 36 | 0.0013 0.0026 −0.0198 | 2.12 | 8.912 | 15 |
| 241 | Te 37 | −0.0200 −0.0000 0.0000 | 1.66 | 7.858 | 15 |
| 242 | Te 37 | 0.0015 −0.0199 −0.0000 | 1.63 | 7.150 | 15 |
| 243 | Te 37 | 0.0013 0.0026 −0.0198 | 0.29 | 1.403 | 15 |
| 244 | Te 38 | −0.0200 −0.0000 0.0000 | 1.55 | 8.365 | 15 |
| 245 | Te 38 | 0.0015 −0.0199 −0.0000 | 0.74 | 6.015 | 15 |
| 246 | Te 38 | 0.0013 0.0026 −0.0198 | 1.08 | 5.979 | 15 |
| 247 | Ta 39 | −0.0200 −0.0000 0.0000 | 2.12 | 11.352 | 15 |
| 248 | Ta 39 | 0.0015 −0.0199 −0.0000 | 0.99 | 13.180 | 15 |
| 249 | Ta 39 | 0.0013 0.0026 −0.0198 | 3.69 | 16.437 | 15 |
| 250 | Ta 40 | −0.0200 −0.0000 0.0000 | 2.38 | 13.463 | 15 |
| 251 | Ta 40 | 0.0015 −0.0199 −0.0000 | 2.41 | 15.426 | 15 |
| 252 | Ta 40 | 0.0013 0.0026 −0.0198 | 2.69 | 19.043 | 15 |
| 253 | Ta 41 | −0.0200 −0.0000 0.0000 | 1.24 | 13.484 | 15 |
| 254 | Ta 41 | 0.0015 −0.0199 −0.0000 | 1.04 | 14.565 | 15 |
| 255 | Ta 41 | 0.0013 0.0026 −0.0198 | 5.48 | 18.210 | 15 |
| 256 | Ta 42 | −0.0200 −0.0000 0.0000 | 3.09 | 17.208 | 15 |
| 257 | Ta 42 | 0.0015 −0.0199 −0.0000 | 3.79 | 17.180 | 15 |
| 258 | Ta 42 | 0.0013 0.0026 −0.0198 | 4.13 | 18.341 | 15 |
| 259 | Ta 43 | −0.0200 −0.0000 0.0000 | 3.01 | 14.108 | 15 |
| 260 | Ta 43 | 0.0015 −0.0199 −0.0000 | 2.46 | 15.126 | 15 |
| 261 | Ta 43 | 0.0013 0.0026 −0.0198 | 3.04 | 21.323 | 15 |
| 262 | Ta 44 | −0.0200 −0.0000 0.0000 | 4.29 | 13.885 | 15 |
| 263 | Ta 44 | 0.0015 −0.0199 −0.0000 | 0.81 | 15.144 | 15 |
| 264 | Ta 44 | 0.0013 0.0026 −0.0198 | 5.90 | 19.446 | 14 |

## The run that the report quotes

```
DAV:   9    -0.103598542897E+04   -0.98575E-04   -0.82806E-04  1832   0.838E-02    0.132E-01
DAV:  10    -0.103598537117E+04    0.57803E-04   -0.30440E-04  2264   0.643E-02    0.102E-01
DAV:  11    -0.103598537553E+04   -0.43667E-05   -0.66706E-05  1616   0.189E-02    0.782E-02
DAV:  12    -0.103598537003E+04    0.55036E-05   -0.24256E-05  2048   0.213E-02    0.338E-02
DAV:  13    -0.103598536408E+04    0.59464E-05   -0.11422E-05  1864   0.177E-02    0.163E-02
DAV:  14    -0.103598536345E+04    0.63683E-06   -0.23490E-05  1872   0.121E-02    0.135E-02
DAV:  15    -0.103598536371E+04   -0.26721E-06   -0.13714E-06  1048   0.365E-03
   1 F= -.10359854E+04 E0= -.10359854E+04  d E =-.257727E-08
```

```
  FREE ENERGIE OF THE ION-ELECTRON SYSTEM (eV)
  ---------------------------------------------------
  free  energy   TOTEN  =     -1035.98536371 eV

  energy  without entropy=    -1035.98536371  energy(sigma->0) =    -1035.98536371
 POSITION                                       TOTAL-FORCE (eV/Angst)
 -----------------------------------------------------------------------------------
     -0.79751      3.29592     12.13195         0.083944      0.089359     -0.001238
      2.18101      9.55048      3.42091         0.006029      0.027100     -0.005100
      2.65497      3.49833     12.07720        -0.096396      0.077799      0.010330
      5.93204      9.50069      3.41059         0.032544      0.170723     -0.687244
      4.76884      6.96618     11.35721         0.009271     -0.006397      0.002674
      4.92203      1.80954      6.11068        -0.003169      0.002399      0.002678
      2.13255      7.94284      2.60759        -0.010109     -0.004148      0.005075
      6.83170      0.57791      2.88548        -0.001766     -0.122041      0.066581
      2.14355      9.14089      5.16829        -0.009953     -0.006126      0.007528
      0.91559      6.97324     11.30218        -0.011148      0.039743      0.023838
      0.95838      1.65102      5.93164         0.001179      0.008270      0.010334
      5.90793      8.55419      1.85171         0.006055      0.088731      0.204798
      3.14424      0.52280      2.69055        -0.011762     -0.005345      0.007756
      5.80630      8.87543      5.05599        -0.020400     -0.135438      0.346352
      0.05317      6.95429      1.35692         0.005571      0.014794      0.023912
      6.96750      3.11592      7.00011        -0.015000      0.005696     -0.011223
      0.29945     -0.40839     13.12297         0.032668     -0.011171     -0.002391
     -1.12247      8.54680     10.80034        -0.010147     -0.031385     -0.024284
      4.86689      5.66552     13.62745        -0.002362      0.024601      0.015354
      4.95003      1.42439      9.88424         0.045125      0.160589     -0.063706
      4.85133     -0.72300      6.78849        -0.026729      0.012282      0.017194
      6.55109      0.16357      0.26010         0.015686     -0.001348      0.036046
      4.95028      4.86795      9.76401        -0.006766     -0.019394     -0.036474
      0.92604      2.02164     15.19797        -0.003379      0.002775      0.012834
      2.40339      6.50482      5.01069        -0.007662      0.002629     -0.005178
      4.95136      2.30219      3.52924         0.009792      0.001149      0.023263
      4.02621      6.84567      1.25843         0.014111     -0.006325      0.003354
      2.86265      3.08253      6.99860         0.023974     -0.004581     -0.010225
      4.43681      0.55381     12.94605         0.007851     -0.002743      0.020680
      2.85400      8.55276     10.78692        -0.013744      0.006482     -0.004483
      0.87136      6.16732     13.77072         0.000470     -0.014092     -0.004857
      1.08580      0.96585      9.77990        -0.001819     -0.004550     -0.035122
      0.00369      9.68734      6.58809         0.019532     -0.027103      0.000265
      3.79415      0.55038      0.13226        -0.022658     -0.005934      0.002397
      0.93085      5.21859      9.37203         0.005145     -0.017038     -0.035426
      4.83142      2.42898     15.00888        -0.013063      0.043156      0.024358
      5.17222      6.33345      5.34030         0.002780      0.000308      0.006991
      1.05013      2.10848      3.29438        -0.005831     -0.022927     -0.015964
      4.85368      3.13485     12.18905        -0.006822     -0.080404      0.009035
     -0.67486      3.89717     14.01823        -0.016340     -0.035654     -0.062101
     -0.66367      3.03689     10.15298        -0.073227     -0.099206      0.070121
      0.99686      2.15983     12.34796        -0.016755      0.018717      0.027576
      2.50560      3.94361     14.01062         0.009622     -0.028050     -0.063873
      2.64274      3.12995     10.12253         0.075656     -0.105905      0.087560
 -----------------------------------------------------------------------------------
    total drift:                                0.001500      0.000456     -0.000717
```

## Frequencies at the wave vectors that the supercell holds, in THz

Further known sources of error: the mesh of k-points or wave vectors.
